# Phonons of Ni in DFT: NiH2BrN

Calculated with VASP (r²SCAN+rVV10) and phonopy.

## The displacements

| Run | Atom | Displacement (Å) | Energy above the undisplaced cell (meV) | Restoring force over displacement (eV/Å²) | Electronic steps |
| --- | --- | --- | --- | --- | --- |
| 1 | Ni 1 | 0.0000 0.0141 0.0141 | 2.14 | 10.577 | 32 |
| 2 | Ni 1 | 0.0000 −0.0141 −0.0141 | 2.13 | 10.581 | 35 |

## The run that the report quotes

```
DAV:  29    -0.334393311543E+03   -0.12755E-04   -0.59585E-07 17040   0.226E-02    0.235E-03
DAV:  30    -0.334393335086E+03   -0.23543E-04   -0.41202E-07 16848   0.188E-02    0.116E-03
DAV:  31    -0.334393344150E+03   -0.90642E-05   -0.45359E-07 16776   0.176E-02    0.864E-04
DAV:  32    -0.334393344983E+03   -0.83300E-06   -0.35016E-07 16776   0.145E-02    0.753E-04
DAV:  33    -0.334393346072E+03   -0.10891E-05   -0.30870E-07 16728   0.134E-02    0.531E-04
DAV:  34    -0.334393347820E+03   -0.17479E-05   -0.28360E-07 16704   0.133E-02    0.451E-04
DAV:  35    -0.334393348152E+03   -0.33170E-06   -0.26858E-07 16704   0.114E-02
   1 F= -.33439335E+03 E0= -.33432138E+03  d E =-.143934E+00  mag=    19.2973
```

```
  FREE ENERGIE OF THE ION-ELECTRON SYSTEM (eV)
  ---------------------------------------------------
  free  energy   TOTEN  =      -334.39334815 eV

  energy  without entropy=     -334.24941412  energy(sigma->0) =     -334.32138113
 POSITION                                       TOTAL-FORCE (eV/Angst)
 -----------------------------------------------------------------------------------
      1.73327      1.71913      1.71913        -0.000000      0.149636      0.149636
      1.73327      3.46654      3.46654        -0.000000     -0.033514     -0.033514
      1.73327      5.19982      5.19982        -0.000000     -0.037269     -0.037269
      3.46654      1.73327      3.46654        -0.017378      0.001433     -0.016698
      3.46654      3.46654      5.19982         0.000269     -0.004038     -0.004424
      3.46654      5.19982      6.93309         0.018872     -0.017725      0.000984
      5.19982      1.73327      5.19982        -0.018872      0.000984     -0.017725
      5.19982      3.46654      6.93309         0.017378     -0.016698      0.001433
      5.19982      5.19982      8.66636        -0.000269     -0.004424     -0.004038
      3.46654      3.46654      1.73327        -0.017378     -0.016698      0.001433
      3.46654      5.19982      3.46654         0.000269     -0.004424     -0.004038
      3.46654      6.93309      5.19982         0.018872      0.000984     -0.017725
      5.19982      3.46654      3.46654        -0.003566     -0.000792     -0.000792
      5.19982      5.19982      5.19982         0.003421     -0.000660     -0.000660
      5.19982      6.93309      6.93309         0.000369      0.002081      0.002081
      6.93309      3.46654      5.19982        -0.000000      0.001276      0.000443
      6.93309      5.19982      6.93309        -0.000000     -0.002100      0.001697
      6.93309      6.93309      8.66636        -0.000000      0.002549     -0.003043
      5.19982      5.19982      1.73327        -0.018872     -0.017725      0.000984
      5.19982      6.93309      3.46654         0.017378      0.001433     -0.016698
      5.19982      8.66636      5.19982        -0.000269     -0.004038     -0.004424
      6.93309      5.19982      3.46654        -0.000000      0.000443      0.001276
      6.93309      6.93309      5.19982        -0.000000      0.001697     -0.002100
      6.93309      8.66636      6.93309        -0.000000     -0.003043      0.002549
      8.66636      5.19982      5.19982        -0.003421     -0.000660     -0.000660
      8.66636      6.93309      6.93309        -0.000369      0.002081      0.002081
      8.66636      8.66636      8.66636         0.003566     -0.000792     -0.000792
 -----------------------------------------------------------------------------------
    total drift:                               -0.000000     -0.000135     -0.000135
```

## Frequencies at the wave vectors that the supercell holds, in THz

(0.000, −0.333, 0.000): 4.12 4.12 8.27

(−0.333, 0.000, −0.333): 5.94 5.94 8.55

(0.000, −0.333, 0.333): 5.96 7.78 7.84
